# Local structure and the atoms' vibrations: KAsPo3, polymorph S227

The nominal charges in KAsPo3 are K +1, As +5 and Po -2.

Local structure and the atoms' vibrations of polymorph S227: near contacts, from PET-MAD's harmonic phonons
| Pair | Contacts in the primitive cell | Mean length (Å) | Static variance (Å²) | Thermal σ² at 20 K (Å²) | At 300 K | Range of lengths (Å) | Range of σ² at 300 K |
| --- | --- | --- | --- | --- | --- | --- | --- |
| K–As from 3.33 Å | 5 | 3.590 | 0.0383 | 0.0093 | 0.0706 | 3.329 to 3.874 | 0.0270 to 0.1339 |
| K–As from 4.12 Å | 2 | 4.218 | 0.0086 | 0.0102 | 0.0787 | 4.125 to 4.311 | 0.0423 to 0.1150 |
| K–Po | 30 | 3.810 | 0.0383 | 0.0079 | 0.0593 | 3.460 to 4.324 | 0.0183 to 0.1228 |
| As–As | 2 | 2.446 | 0.0004 | 0.0021 | 0.0048 | 2.427 to 2.465 | 0.0048 to 0.0049 |
| Po–As | 8 | 2.761 | 0.0039 | 0.0021 | 0.0075 | 2.697 to 2.876 | 0.0053 to 0.0123 |
| Po–Po from 3.00 Å | 16 | 3.288 | 0.0278 | 0.0031 | 0.0250 | 2.999 to 3.555 | 0.0075 to 0.0438 |
| Po–Po from 3.79 Å | 1 | 3.789 | 0.0000 | 0.0044 | 0.0432 | 3.789 to 3.789 | 0.0432 to 0.0432 |

The atoms' vibrations in S227, where β is the reduced partition function ratio for a nominal isotope one unit heavier than the element's mean mass
| Element | Kinetic energy at 300 K (meV) | Mean force constant (N/m) | 1000 ln β per mass unit at 300 K | At 600 K |
| --- | --- | --- | --- | --- |
| K | 39.39 | 19 | 0.59 | 0.15 |
| As | 40.37 | 96 | 0.81 | 0.21 |
| Po | 39.09 | 52 | not calculated | not calculated |

Limits and warnings
The motion is harmonic, so the peaks are symmetric. These values have no error bar of their own. In a shaken cell the potential's harmonic forces are 0.86 times r²SCAN+rVV10's, and σ² goes as the inverse square root of that ratio when cold and as its inverse when hot.
For these phonons DFT's structure of S227 was relaxed afresh in PET-MAD, which changed it by 4.4% in volume and up to 1.21 Å in an atom's place. The phonons are those of the result, which can differ from the search's structure too.
With the force constants interpolated between the supercell's own wave vectors, S227 has imaginary modes down to 0.47i THz, which are left out of any sum that meets them. At q = (0, 0, −1/2) in the conventional cell's reciprocal axes, interpolation gives 0.47i THz, and a supercell that holds that wave vector gives 0.22 THz. So that mode is an artefact of the interpolation. False softness tends to overstate the atoms' thermal motion, and makes other values that hang on the lowest modes less sure.
In S227 41% of the rms force at 300 K isn't harmonic, so its values at that temperature and above are rough.
No separate long-range electric term is added to the phonons, so the splitting of longitudinal from transverse optical modes is missing at Γ and rough near it.
The K–As shell has no clear end, as the next distance after 4.311 Å is 4.598 Å.
The K–Po shell has no clear end, as the next distance after 4.324 Å is 4.637 Å.
No neutron scattering length is tabulated for Po in pymatgen, so no G(r) is given for neutrons.

Potential
The potential here is PET-MAD (pet-mad-s v1.6.0), an open one that learned r²SCAN and covers these elements. It has no spin–orbit coupling, and no bar covers that. Po is given a mass of 208.98, and the heat and damage of radioactive decay are left out.

Wall time and hardware
The phonons and the pair distributions, in PET-MAD, for S227 (20 atoms in the cell): 166 s on 60 CPU cores, of which the potential used 32.
